# Local structure and the atoms' vibrations: Fr5Hg, polymorph S142

Fr5Hg is treated as an alloy, with no charges.

Local structure and the atoms' vibrations of polymorph S142: near contacts, from PET-MAD's harmonic phonons
| Pair | Contacts in the primitive cell | Mean length (Å) | Static variance (Å²) | Thermal σ² at 20 K (Å²) | At 300 K | Range of lengths (Å) | Range of σ² at 300 K |
| --- | --- | --- | --- | --- | --- | --- | --- |
| Hg–Hg | 3 | 3.158 | 0.0011 | 0.0063 | 0.0677 | 3.111 to 3.183 | 0.0494 to 0.0773 |
| Fr–Hg | 12 | 3.905 | 0.0005 | 0.0051 | 0.0513 | 3.864 to 3.933 | 0.0437 to 0.0561 |
| Fr–Fr | 1 | 4.593 | 0.0000 | 0.0046 | 0.0466 | 4.593 to 4.593 | 0.0466 to 0.0466 |

The atoms' vibrations in S142, where β is the reduced partition function ratio for a nominal isotope one unit heavier than the element's mean mass
| Element | Kinetic energy at 300 K (meV) | Mean force constant (N/m) | 1000 ln β per mass unit at 300 K | At 600 K |
| --- | --- | --- | --- | --- |
| Hg | 38.88 | 16 | 0.02 | 0.00 |
| Fr | 38.87 | 16 | 0.02 | 0.00 |

Limits and warnings
The motion is harmonic, so the peaks are symmetric. These values have no error bar of their own. In a shaken cell the potential's harmonic forces are 0.78 times r²SCAN+rVV10's, and σ² goes as the inverse square root of that ratio when cold and as its inverse when hot.
For these phonons DFT's structure of S142 was relaxed afresh in PET-MAD, which changed it by 12.9% in volume and up to 0.67 Å in an atom's place. The phonons are those of the result, which can differ from the search's structure too.
In S142 62% of the rms force at 100 K isn't harmonic, so its values at that temperature and above are rough.
The list of Fr–Fr contacts stops at a gap after 4.593 Å. The next, at 5.432 Å, is still a close one, so the count doesn't give the coordination number.
No neutron scattering length is tabulated for Fr in pymatgen, so no G(r) is given for neutrons.

Potential
The potential here is PET-MAD (pet-mad-s v1.6.0), an open one that learned r²SCAN and covers these elements. It has no spin–orbit coupling, and no bar covers that. Fr is given a mass of 223.02, and the heat and damage of radioactive decay are left out.

Wall time and hardware
The phonons and the pair distributions, in PET-MAD, for S142 (12 atoms in the cell): 121 s on 60 CPU cores, of which the potential used 32.
